# A search for spin spirals for F1-431: Zn5Fe5Co5Br24O3

Its self-consistent runs
| Program | Functional | Cutoff (eV) | Cell | Å³/atom | k-points | Energy (eV) | Pressure (GPa) | Largest force (eV/Å) |
| --- | --- | --- | --- | --- | --- | --- | --- | --- |
| Our DFT code | r2scan+rvv10 (spin) | 500 | Zn5Co5Fe5O3Br24 | 23.633 | 43 | −133428.66529 | −0.207 | 0.3287 |
| Our DFT code | r2scan+rvv10 (spin) | 500 | Zn5Co5Fe5O3Br24 | 23.633 | 43 | −133428.65656 | −0.199 | 0.3292 |
| Our DFT code | r2scan+rvv10 (spin) | 500 | Zn5Co5Fe5O3Br24 | 23.633 | 43 | −133428.66863 | −0.192 | 0.3277 |
| Our DFT code | r2scan+rvv10 (spin) | 500 | Zn5Co5Fe5O3Br24 | 23.633 | 43 | −133428.66183 | −0.206 | 0.3287 |
| Our DFT code | r2scan+rvv10 (spin) | 500 | Zn5Co5Fe5O3Br24 | 23.633 | 43 | −133428.68290 | −0.204 | 0.3296 |
| Our DFT code | r2scan+rvv10 (spin) | 500 | Zn5Co5Fe5O3Br24 | 23.633 | 43 | −133428.60343 | −0.159 | 0.0639 |
| Our DFT code | r2scan+rvv10 (spin) | 500 | Zn5Co5Fe5O3Br24 | 23.633 | 43 | −133428.61504 | −0.151 | 0.0620 |
| Our DFT code | r2scan+rvv10 (spin) | 500 | Zn5Co5Fe5O3Br24 | 23.633 | 43 | −133428.70034 | −0.209 | 0.3286 |
| Our DFT code | r2scan+rvv10 (spin) | 500 | Zn5Co5Fe5O3Br24 | 23.633 | 43 | −133428.68696 | −0.202 | 0.3277 |
| Our DFT code | r2scan+rvv10 (spin) | 500 | Zn5Co5Fe5O3Br24 | 23.633 | 43 | −133428.68009 | −0.209 | 0.3293 |
| Our DFT code | r2scan+rvv10 (spin) | 500 | Zn5Co5Fe5O3Br24 | 23.633 | 43 | −133428.67786 | −0.210 | 0.3288 |
| Our DFT code | r2scan+rvv10 (spin) | 500 | Zn5Co5Fe5O3Br24 | 23.633 | 43 | −133428.66201 | −0.204 | 0.3285 |
| Our DFT code | r2scan+rvv10 (spin) | 500 | Zn5Co5Fe5O3Br24 | 23.633 | 43 | −133428.61566 | −0.159 | 0.0676 |
| Our DFT code | r2scan+rvv10 (spin) | 500 | Zn5Co5Fe5O3Br24 | 23.633 | 43 | −133428.63869 | −0.142 | 0.0503 |
